# Searches of neighbouring compositions: Rb2Sr2AsN

DFT here is VASP in r²SCAN+rVV10. “The potential” is a learned interatomic potential.

Rb3Sr3As2N, as DFT relaxed it:
C2/m; a 22.167, b 5.255, c 13.381, α 90.0, β 125.5, γ 90.0
Rb 4i 0.105 0.500 0.498
Rb 4i 0.737 0.000 0.363
Rb 4i 0.915 0.000 0.254
Sr 4i 0.975 0.500 0.851
Sr 4i 0.705 0.000 0.046
Sr 4i 0.379 0.500 0.891
As 4i 0.212 0.500 0.813
As 4i 0.095 0.000 0.316
N 4i 0.598 0.000 0.055
Rb has 3 or 6 As/N at 3.42–4.10 Å; Sr has 4 As/N at 2.45–3.22 Å.

The relaxation of Rb3Sr3As2N on the coarser k-mesh, printed by the script:
step   energy/eV  volume/Å³  force/(eV/Å)  pressure/GPa  cycles
   1  -301.73137    631.983        0.0495         0.134      13
   2   -301.7228    644.704        0.0483        -0.278      16
   3  -301.73678    634.605        0.0038        -0.004      16

VASP's OSZICAR for Rb3Sr3As2N, on the final 5×2×2 k-mesh:
       N       E                     dE             d eps       ncg     rms          rms(c)
DAV:   1    -0.302324482049E+03   -0.30232E+03   -0.84047E+00  3280   0.113E+01    0.297E+01
DAV:   2    -0.301821329308E+03    0.50315E+00   -0.13090E+00  3920   0.468E+00    0.190E+01
DAV:   3    -0.301746374941E+03    0.74954E-01   -0.67404E-01  3904   0.231E+00    0.907E+00
DAV:   4    -0.301743309273E+03    0.30657E-02   -0.92393E-02  4168   0.113E+00    0.713E+00
DAV:   5    -0.301745719224E+03   -0.24100E-02   -0.11642E-01  3784   0.122E+00    0.959E+00
DAV:   6    -0.301739262372E+03    0.64569E-02   -0.40256E-02  3824   0.854E-01    0.394E-01
DAV:   7    -0.301739721923E+03   -0.45955E-03   -0.10500E-02  4832   0.336E-01    0.149E+00
DAV:   8    -0.301739767933E+03   -0.46010E-04   -0.10828E-03  4592   0.965E-02    0.113E+00
DAV:   9    -0.301739745570E+03    0.22363E-04   -0.68408E-04  4184   0.794E-02    0.745E-01
DAV:  10    -0.301739743715E+03    0.18548E-05   -0.23035E-04  3392   0.529E-02    0.229E-01
DAV:  11    -0.301739741619E+03    0.20957E-05   -0.18275E-05  2496   0.197E-02
   1 F= -.30173974E+03 E0= -.30173974E+03  d E =-.666379E-15

Rb5Sr5As3N2, as DFT relaxed it:
Cm; a 28.406, b 5.188, c 16.642, α 90.0, β 123.8, γ 90.0
Rb 2a 0.011 0.500 0.212
Rb 2a 0.124 0.000 0.402
Rb 2a 0.589 0.500 0.141
Rb 2a 0.994 0.500 0.667
Rb 2a 0.736 0.000 0.155
Rb 2a 0.969 0.500 0.917
Rb 2a 0.069 0.000 0.895
Rb 2a 0.098 0.000 0.686
Rb 2a 0.344 0.500 0.805
Rb 2a 0.067 0.500 0.498
Sr 2a 0.896 0.500 0.377
Sr 2a 0.880 0.000 0.503
Sr 2a 0.896 0.000 0.203
Sr 2a 0.355 0.000 0.994
Sr 2a 0.748 0.500 0.390
Sr 2a 0.220 0.000 0.663
Sr 2a 0.224 0.500 0.805
Sr 2a 0.233 0.500 0.535
Sr 2a 0.858 0.500 0.628
Sr 2a 0.217 0.000 0.945
As 2a 0.663 0.000 0.299
As 2a 0.971 0.000 0.440
As 2a 0.937 0.000 0.055
As 2a 0.826 0.500 0.153
As 2a 0.139 0.500 0.871
As 2a 0.929 0.000 0.727
N 2a 0.854 0.500 0.472
N 2a 0.190 0.500 0.632
N 2a 0.255 0.000 0.550
N 2a 0.258 0.000 0.847
Rb has 2 to 4 As/N at 2.90–3.93 Å; Sr has 4 As/N at 2.45–3.29 Å.

The relaxation of Rb5Sr5As3N2 on the coarser k-mesh, printed by the script:
step   energy/eV  volume/Å³  force/(eV/Å)  pressure/GPa  cycles
   1  -496.76356   1016.703        0.0731         0.081      14
   2  -496.74508   1037.155        0.0685         -0.31      19
   3  -496.77261   1018.525        0.0084         0.009      17

VASP's OSZICAR for Rb5Sr5As3N2, on the final 5×2×2 k-mesh:
       N       E                     dE             d eps       ncg     rms          rms(c)
DAV:   1    -0.497675628504E+03   -0.49768E+03   -0.12973E+01  5160   0.115E+01    0.460E+01
DAV:   2    -0.497031708262E+03    0.64392E+00   -0.34093E+00  6584   0.514E+00    0.236E+01
DAV:   3    -0.497035660684E+03   -0.39524E-02   -0.28715E+00  6672   0.414E+00    0.849E+00
DAV:   4    -0.496863836726E+03    0.17182E+00   -0.90251E-01  6896   0.270E+00    0.643E+00
DAV:   5    -0.496877998714E+03   -0.14162E-01   -0.15258E-01  7144   0.865E-01    0.465E+00
DAV:   6    -0.496885564969E+03   -0.75663E-02   -0.70120E-02  6536   0.736E-01    0.141E+00
DAV:   7    -0.496869937281E+03    0.15628E-01   -0.49399E-02  6936   0.633E-01    0.816E-01
DAV:   8    -0.496870562239E+03   -0.62496E-03   -0.15618E-02  6824   0.195E-01    0.372E-01
DAV:   9    -0.496870615715E+03   -0.53476E-04   -0.27231E-03  6832   0.114E-01    0.247E-01
DAV:  10    -0.496870582132E+03    0.33583E-04   -0.49270E-04  5728   0.591E-02    0.128E-01
DAV:  11    -0.496870588251E+03   -0.61196E-05   -0.10832E-04  4744   0.260E-02    0.822E-02
DAV:  12    -0.496870591506E+03   -0.32550E-05   -0.20825E-05  4008   0.180E-02
   1 F= -.49687059E+03 E0= -.49687059E+03  d E =-.391767E-17

Rb, as DFT relaxed it:
I4/mmm; a 5.027, b 5.027, c 7.313, α 90.0, β 90.0, γ 90.0
Rb 2a 0.000 0.000 0.000
Rb has 12 neighbours at 5.03–5.10 Å.

The relaxation of Rb on the coarser k-mesh, printed by the script:
step  energy/eV  volume/Å³  force/(eV/Å)  pressure/GPa  cycles
   1  -15.86997     95.681             0        -0.087      11
   2  -15.87074      93.78             0        -0.035      13
   3  -15.87088     92.407             0         0.006      10

VASP's OSZICAR for Rb, on the final 8×8×9 k-mesh:
       N       E                     dE             d eps       ncg     rms          rms(c)
DAV:   1    -0.158651905434E+02   -0.15865E+02   -0.22477E-01  7060   0.202E+00    0.232E+00
DAV:   2    -0.158663199346E+02   -0.11294E-02   -0.25939E-02 10628   0.635E-01    0.131E+00
DAV:   3    -0.158667714283E+02   -0.45149E-03   -0.90884E-03 10084   0.387E-01    0.419E+00
DAV:   4    -0.158665145135E+02    0.25691E-03   -0.55394E-03 10900   0.289E-01    0.119E+00
DAV:   5    -0.158668637186E+02   -0.34921E-03   -0.18498E-03  7132   0.210E-01    0.114E+00
DAV:   6    -0.158668857806E+02   -0.22062E-04   -0.41188E-04 10340   0.565E-02    0.586E-02
DAV:   7    -0.158668953629E+02   -0.95823E-05   -0.11121E-05  7348   0.151E-02    0.732E-02
DAV:   8    -0.158668951958E+02    0.16705E-06   -0.18993E-06  7700   0.669E-03
   1 F= -.15866895E+02 E0= -.15864890E+02  d E =-.401104E-02

The lowest states of the two searches for Rb5Sr5As2N3, in the potential:
group  atoms  Å³/atom  meV/atom
P1        60    41.84       0.0
P1        60    41.24       0.4
P1        60    41.95       3.7
P1        60    40.16       3.8
P1        60    40.66       4.8
P1        60    39.73       5.0
P1        15    32.53       8.1
P-1       30    45.16      13.0
P1        30    39.52      21.7
P1        30    40.61      23.3
P1        30    38.95      24.6
P1        30    40.53      25.6

The lowest of them:
P1; a 8.643, b 13.174, c 22.275, α 91.9, β 97.7, γ 91.8
Rb 0.604 0.493 0.828
Rb 0.673 0.516 0.195
Rb 0.816 0.120 0.693
Rb 0.175 0.167 0.322
Rb 0.906 0.582 0.004
Rb 0.739 0.200 0.213
Rb 0.007 0.360 0.768
Rb 0.819 0.211 0.950
Rb 0.364 0.379 0.983
Rb 0.109 0.338 0.140
Rb 0.169 0.702 0.809
Rb 0.700 0.823 0.262
Rb 0.805 0.597 0.676
Rb 0.164 0.655 0.235
Rb 0.755 0.863 0.879
Rb 0.406 0.729 0.034
Rb 0.396 0.190 0.756
Rb 0.890 0.928 0.083
Rb 0.290 0.026 0.938
Rb 0.369 0.019 0.180
Sr 0.794 0.340 0.572
Sr 0.894 0.000 0.402
Sr 0.594 0.498 0.469
Sr 0.517 0.201 0.440
Sr 0.951 0.117 0.539
Sr 0.183 0.351 0.478
Sr 0.444 0.183 0.600
Sr 0.845 0.286 0.390
Sr 0.333 0.474 0.651
Sr 0.359 0.412 0.322
Sr 0.859 0.825 0.602
Sr 0.881 0.549 0.366
Sr 0.589 0.982 0.521
Sr 0.302 0.672 0.409
Sr 0.996 0.581 0.533
Sr 0.150 0.870 0.505
Sr 0.474 0.721 0.563
Sr 0.714 0.771 0.448
Sr 0.428 0.869 0.711
Sr 0.341 0.918 0.375
As 0.125 0.286 0.630
As 0.217 0.091 0.464
As 0.996 0.394 0.277
As 0.587 0.070 0.324
As 0.634 0.367 0.694
As 0.185 0.718 0.647
As 0.013 0.782 0.367
As 0.542 0.617 0.327
N 0.672 0.176 0.540
N 0.499 0.039 0.678
N 0.411 0.362 0.421
N 0.877 0.441 0.460
N 0.034 0.173 0.436
N 0.741 0.668 0.543
N 0.594 0.899 0.628
N 0.425 0.826 0.466
N 0.322 0.523 0.545
N 0.868 0.927 0.509
N 0.531 0.991 0.629
N 0.298 0.572 0.498
Rb has 0 to 4 As/N at 2.84–3.89 Å; Sr has 3 to 6 As/N at 2.31–3.54 Å; N–N contacts of 1.24–1.35 Å; As–N contacts of 1.98 Å. Such a cell may have separated into a metal and a compound, so its energy needn't be one phase's.

The lowest states of the two searches for Rb5Sr5As3N2, in the potential:
group  atoms  Å³/atom  meV/atom
Cm        30    33.89       0.0
P1        60    32.92       4.1
P1        15    32.52      14.3
P1        15    32.52      14.3
Cm        30    33.08      15.1
Cm        30    33.43      15.8
Cm        15    34.65      16.2
P-1       30    34.31      17.3
P-1       60    34.12      17.6
P-1       30    33.97      18.7
P1        30    34.20      18.8
P1        60    33.79      18.9

The lowest of them:
Cm; a 28.547, b 5.159, c 16.695, α 90.0, β 124.2, γ 90.0
Rb 2a 0.988 0.500 0.790
Rb 2a 0.876 0.000 0.600
Rb 2a 0.411 0.500 0.860
Rb 2a 0.006 0.500 0.331
Rb 2a 0.263 0.000 0.843
Rb 2a 0.032 0.500 0.083
Rb 2a 0.930 0.000 0.105
Rb 2a 0.902 0.000 0.313
Rb 2a 0.656 0.500 0.194
Rb 2a 0.934 0.500 0.503
Sr 2a 0.104 0.500 0.624
Sr 2a 0.119 0.000 0.496
Sr 2a 0.103 0.000 0.796
Sr 2a 0.645 0.000 0.005
Sr 2a 0.252 0.500 0.611
Sr 2a 0.780 0.000 0.338
Sr 2a 0.777 0.500 0.196
Sr 2a 0.768 0.500 0.467
Sr 2a 0.142 0.500 0.371
Sr 2a 0.782 0.000 0.054
As 2a 0.337 0.000 0.703
As 2a 0.029 0.000 0.559
As 2a 0.063 0.000 0.944
As 2a 0.173 0.500 0.847
As 2a 0.861 0.500 0.128
As 2a 0.071 0.000 0.271
N 2a 0.146 0.500 0.527
N 2a 0.811 0.500 0.370
N 2a 0.745 0.000 0.450
N 2a 0.742 0.000 0.153
Rb has 2 to 4 As/N at 2.91–3.93 Å; Sr has 4 As/N at 2.45–3.29 Å.

The lowest states of the two searches for Rb3Sr3AsN2, in the potential:
group  atoms  Å³/atom  meV/atom
P-1       18    37.55       0.0
P-1       36    37.55       0.0
P1        36    39.03       0.6
P1        36    37.50       0.9
P-1       54    37.98       1.4
P1        36    37.23       3.0
P1        18    37.83       3.1
P1        54    39.10       3.8
Cm        18    40.03       4.7
P1        36    38.79       8.4
P1        36    41.93      13.4
P1        36    37.30      13.7

The lowest of them:
P-1; a 6.521, b 6.592, c 17.811, α 89.3, β 79.5, γ 64.2
Rb 2i 0.784 0.074 0.271
Rb 2i 0.117 0.424 0.281
Rb 2i 0.639 0.206 0.576
Sr 2i 0.297 0.999 0.072
Sr 2i 0.062 0.304 0.929
Sr 2i 0.585 0.405 0.085
As 2i 0.534 0.231 0.772
N 2i 0.908 0.084 0.025
N 2i 0.683 0.660 0.986
Rb has 1 or 3 As at 3.42–4.25 Å; Sr has 4 or 5 As/N at 2.32–3.30 Å; N–N contacts of 1.40 Å.

The lowest states of the two searches for Rb3Sr3As2N, in the potential:
group  atoms  Å³/atom  meV/atom
C2/m      18    35.11       0.0
C2/m      18    32.62      21.5
Cm        18    33.06      34.5
P21/m     18    34.78      40.9
P21/m     18    34.79      40.9
P-1       36    33.76      42.7
C2/c      36    35.67      46.0
P-1       36    35.68      46.0
Cm        18    32.23      47.0
P21/c     36    35.16      47.5
P-1       18    34.60      48.0
C2        18    35.19      48.9

The lowest of them:
C2/m; a 22.180, b 5.228, c 13.371, α 90.0, β 125.4, γ 90.0
Rb 4i 0.107 0.500 0.499
Rb 4i 0.736 0.000 0.362
Rb 4i 0.916 0.000 0.255
Sr 4i 0.975 0.500 0.851
Sr 4i 0.705 0.000 0.046
Sr 4i 0.378 0.500 0.889
As 4i 0.212 0.500 0.813
As 4i 0.094 0.000 0.316
N 4i 0.598 0.000 0.055
Rb has 3 or 6 As/N at 3.42–4.09 Å; Sr has 4 As/N at 2.46–3.20 Å.

The lowest states of the two searches for Rb7Sr4As2N3, in the potential:
group  atoms  Å³/atom  meV/atom
P1        32    46.78       0.0
P1        64    47.76       0.0
P1        32    46.41       0.5
P1        32    46.97       1.4
P1        32    46.66       1.5
P1        32    47.44       1.9
C2        64    46.91      12.1
P1        64    46.87      14.5
P1        64    46.97      18.6
P1        64    46.74      19.4
P1        64    46.77      19.5
P1        64    46.85      19.7

The lowest of them:
P1; a 8.698, b 8.852, c 21.648, α 92.8, β 91.3, γ 115.8
Rb 0.581 0.491 0.516
Rb 0.673 0.008 0.447
Rb 0.149 0.961 0.560
Rb 0.082 0.552 0.395
Rb 0.061 0.428 0.610
Rb 0.240 0.032 0.773
Rb 0.627 0.932 0.681
Rb 0.134 0.488 0.818
Rb 0.793 0.075 0.889
Rb 0.553 0.662 0.255
Rb 0.213 0.094 0.345
Rb 0.976 0.663 0.165
Rb 0.673 0.520 0.769
Rb 0.743 0.218 0.221
Sr 0.344 0.697 0.057
Sr 0.811 0.919 0.064
Sr 0.250 0.243 0.143
Sr 0.223 0.290 0.981
Sr 0.948 0.551 0.978
Sr 0.333 0.874 0.923
Sr 0.588 0.179 0.032
Sr 0.550 0.633 0.934
As 0.174 0.943 0.048
As 0.974 0.317 0.084
As 0.532 0.275 0.895
As 0.571 0.518 0.089
N 0.224 0.555 0.947
N 0.517 0.769 0.817
N 0.998 0.759 0.869
N 0.865 0.733 0.889
N 0.584 0.900 0.992
N 0.428 0.831 0.801
Rb has 0 to 5 As/N at 2.85–3.78 Å; Sr has 3 to 6 As/N at 2.42–3.59 Å; N–N contacts of 1.18 Å. Such a cell may have separated into a metal and a compound, so its energy needn't be one phase's.

The lowest states of the two searches for Rb3Sr6As2N3, in the potential:
group  atoms  Å³/atom  meV/atom
P-1       56    31.92       0.0
P-1       56    31.89       1.8
P-1       56    31.59       3.9
P-1       28    32.13       5.4
P1        56    31.85       5.5
P-1       28    32.14       5.6
Cm        14    29.90      38.9
Fmm2      28    30.66      56.2
I23       28    32.19      63.6
P1        28    30.14      66.2
P-1       28    28.24      67.4
Pm        28    30.15      68.4

The lowest of them:
P1; a 11.388, b 13.198, c 13.539, α 76.0, β 65.6, γ 90.0
Rb 0.337 0.112 0.021
Rb 0.049 0.318 0.100
Rb 0.459 0.867 0.892
Rb 0.866 0.490 0.935
Rb 0.865 0.771 0.940
Rb 0.642 0.243 0.060
Rb 0.172 0.622 0.972
Rb 0.050 0.867 0.102
Rb 0.461 0.416 0.893
Rb 0.645 0.963 0.053
Rb 0.009 0.143 0.897
Rb 0.500 0.592 0.097
Sr 0.886 0.946 0.386
Sr 0.225 0.932 0.382
Sr 0.436 0.046 0.616
Sr 0.624 0.788 0.607
Sr 0.284 0.803 0.611
Sr 0.568 0.940 0.386
Sr 0.067 0.186 0.391
Sr 0.120 0.038 0.616
Sr 0.782 0.054 0.618
Sr 0.942 0.795 0.607
Sr 0.384 0.192 0.388
Sr 0.721 0.178 0.388
Sr 0.889 0.442 0.382
Sr 0.221 0.425 0.384
Sr 0.442 0.549 0.603
Sr 0.620 0.292 0.612
Sr 0.289 0.309 0.609
Sr 0.574 0.438 0.377
Sr 0.074 0.689 0.378
Sr 0.126 0.543 0.606
Sr 0.788 0.557 0.605
Sr 0.935 0.296 0.616
Sr 0.390 0.697 0.378
Sr 0.728 0.681 0.376
As 0.181 0.905 0.819
As 0.685 0.662 0.813
As 0.825 0.072 0.180
As 0.328 0.830 0.175
As 0.187 0.419 0.813
As 0.673 0.165 0.823
As 0.837 0.570 0.171
As 0.323 0.315 0.181
N 0.346 0.997 0.480
N 0.853 0.750 0.468
N 0.657 0.985 0.526
N 0.164 0.737 0.514
N 0.003 0.991 0.502
N 0.507 0.743 0.492
N 0.353 0.500 0.467
N 0.847 0.247 0.479
N 0.662 0.488 0.515
N 0.157 0.235 0.527
N 0.005 0.492 0.496
N 0.505 0.243 0.498
Rb has 3 As at 3.39–3.85 Å; Sr has 4 As/N at 2.51–3.25 Å.
